# Phonons of BaZnBr4 in DFT: Ba5MgZnFeAgBr18

Calculated with VASP (r²SCAN+rVV10) and phonopy.

## The displacements

| Run | Atom | Displacement (Å) | Energy above the undisplaced cell (meV) | Restoring force over displacement (eV/Å²) | Electronic steps |
| --- | --- | --- | --- | --- | --- |
| 1 | Zn 1 | 0.0120 0.0000 0.0160 | 1.24 | 6.527 | 9 |
| 2 | Zn 1 | 0.0120 0.0160 0.0000 | 1.70 | 8.513 | 11 |
| 3 | Br 9 | 0.0120 0.0000 0.0160 | 0.60 | 1.745 | 9 |
| 4 | Br 9 | 0.0120 0.0000 −0.0160 | 0.97 | 6.283 | 11 |
| 5 | Br 9 | 0.0120 0.0160 0.0000 | 0.69 | 4.599 | 11 |
| 6 | Br 25 | 0.0120 0.0000 0.0160 | 0.72 | 3.747 | 12 |
| 7 | Br 25 | 0.0120 0.0000 −0.0160 | 0.12 | 3.432 | 11 |
| 8 | Br 25 | 0.0120 0.0160 0.0000 | 0.44 | 2.576 | 9 |
| 9 | Ba 41 | 0.0120 0.0000 0.0160 | 0.28 | 3.586 | 9 |
| 10 | Ba 41 | 0.0120 0.0160 0.0000 | 0.35 | 3.915 | 9 |
| 11 | Zn 1 | −0.0120 0.0000 −0.0160 | 1.39 | 6.587 | 9 |
| 12 | Br 9 | −0.0120 0.0000 −0.0160 | 0.09 | 1.728 | 11 |
| 13 | Br 9 | −0.0120 0.0000 0.0160 | 1.45 | 5.880 | 9 |
| 14 | Br 9 | −0.0120 −0.0160 0.0000 | 1.15 | 4.601 | 12 |
| 15 | Br 25 | −0.0120 0.0000 −0.0160 | 0.78 | 3.713 | 11 |
| 16 | Br 25 | −0.0120 0.0000 0.0160 | 1.25 | 3.405 | 11 |
| 17 | Br 25 | −0.0120 −0.0160 0.0000 | 0.58 | 2.552 | 11 |
| 18 | Ba 41 | −0.0120 0.0000 −0.0160 | 1.15 | 3.578 | 11 |
| 19 | Ba 41 | −0.0120 −0.0160 0.0000 | 1.21 | 3.936 | 9 |
| 20 | Zn 1 | −0.0120 −0.0160 0.0000 | 1.70 | 8.512 | 11 |

## The run that the report quotes

```
DAV:   5    -0.790347592632E+03   -0.36133E-03   -0.66389E-03   768   0.765E-01    0.102E-01
DAV:   6    -0.790347623582E+03   -0.30950E-04   -0.13936E-03   808   0.497E-01    0.322E-02
DAV:   7    -0.790347539169E+03    0.84413E-04   -0.25172E-04   768   0.213E-01    0.162E-02
DAV:   8    -0.790347550270E+03   -0.11101E-04   -0.61244E-05   720   0.833E-02    0.765E-03
DAV:   9    -0.790347547732E+03    0.25377E-05   -0.86533E-06   416   0.499E-02    0.268E-03
DAV:  10    -0.790347544917E+03    0.28146E-05   -0.24468E-06   400   0.276E-02    0.136E-03
DAV:  11    -0.790347544247E+03    0.67041E-06   -0.14617E-06   376   0.119E-02
   1 F= -.79034754E+03 E0= -.79034754E+03  d E =-.789744E-17
```

```
  FREE ENERGIE OF THE ION-ELECTRON SYSTEM (eV)
  ---------------------------------------------------
  free  energy   TOTEN  =      -790.34754425 eV

  energy  without entropy=     -790.34754425  energy(sigma->0) =     -790.34754425
 POSITION                                       TOTAL-FORCE (eV/Angst)
 -----------------------------------------------------------------------------------
     13.33180      0.01600     -1.76004        -0.106847     -0.132682      0.001204
      5.70848      0.00000     -1.76004         0.001755     -0.000081      0.005225
     13.31979      5.07242      6.80989        -0.000546      0.002344     -0.004620
     13.31979      5.07242     -3.28982        -0.000546      0.002294     -0.005730
      1.90283      0.00000      1.76004         0.001579     -0.002130     -0.003885
      9.51414      0.00000      1.76004         0.001490     -0.002126     -0.006574
      9.51414      5.07242      3.28982        -0.001079      0.000928      0.005215
      9.51414      5.07242     -6.80989         0.003784     -0.000826      0.005192
     11.40379      4.64457      8.23055        -0.005912      0.010411     -0.012776
     11.40379      4.64457     -1.86915        -0.003390      0.012741     -0.011960
      3.79248      0.42786     -3.18070        -0.006246     -0.012498      0.012414
     11.40379      0.42786     -3.18070         0.017442     -0.014515      0.030978
     15.23580      5.50028     -1.86915         0.003357     -0.015498     -0.012027
      7.62449      5.50028     -1.86915         0.005803     -0.012940     -0.012887
     15.23580      9.71699     -3.18070         0.003181      0.013341      0.012571
     15.23580      9.71699      6.91900         0.026451      0.010763     -0.006528
     11.43014      5.50028      1.86915         0.005121     -0.013657      0.012200
     11.43014      5.50028     -8.23055         0.002716     -0.014624      0.013812
     11.43014      9.71699      3.18070         0.004387      0.013239     -0.013215
     19.04145      9.71699      3.18070         0.003966      0.014741     -0.011517
     15.20945      4.64457      1.86915        -0.006525      0.011240      0.010988
      7.59814      4.64457      1.86915        -0.003825      0.012182      0.012919
      7.59814      0.42786     -6.91900        -0.005006     -0.011092     -0.013638
      7.59814      0.42786      3.18070        -0.004906     -0.012709     -0.011775
      8.83688      6.98853      4.56445         0.023639     -0.010051     -0.014106
     16.44820      6.98853      4.56445         0.022510     -0.008167     -0.012723
      8.83688      8.22874      0.48540         0.024291      0.010525      0.012377
     16.44820      8.22874      0.48540         0.021298      0.009813      0.015312
     10.19139      3.15632      4.56445        -0.022773      0.008498     -0.012935
     10.19139      3.15632     -5.53525        -0.023489      0.009907     -0.014020
     10.19139      1.91611      0.48540        -0.021863     -0.007941      0.014353
      2.58008      1.91611      0.48540        -0.024877     -0.008672      0.011515
      6.38574      3.15632     -4.56445        -0.023497      0.008273      0.012220
     13.99705      3.15632     -4.56445        -0.021967      0.007702      0.015447
      6.38574      1.91611     -0.48540        -0.023695     -0.009260     -0.013101
     13.99705      1.91611     -0.48540         0.002191      0.059959      0.028482
     12.64254      6.98853      5.53525         0.024343     -0.010025      0.011731
     12.64254      6.98853     -4.56445         0.022718     -0.009860      0.014915
     20.25385      8.22874     -0.48540         0.047062      0.072446     -0.051195
     12.64254      8.22874     -0.48540         0.022524      0.008826     -0.013780
     12.74989      2.53621      2.52493         0.032415      0.000442      0.008188
      5.13858      2.53621      2.52493         0.036473      0.000564     -0.000326
     13.88970      7.60864      2.52493        -0.037342      0.000756      0.000365
     13.88970      7.60864     -7.57478        -0.041408      0.000427     -0.008384
     17.69535      7.60864     -2.52493        -0.026119      0.006272      0.004769
     10.08404      7.60864     -2.52493        -0.035053     -0.002708      0.001352
      8.94423      2.53621      7.57478         0.047567      0.006205     -0.004706
      8.94423      2.53621     -2.52493         0.038851     -0.002776     -0.001334
 -----------------------------------------------------------------------------------
    total drift:                               -0.001228     -0.000178      0.000328
```

## Frequencies at the wave vectors that the supercell holds, in THz

(0.500, 0.500, 0.500): 0.85 0.85 0.90 0.90 1.12 1.12 1.15 1.15 1.24 1.24 1.29 1.29 1.31 1.31 1.45 1.45 1.65 1.65 1.68 1.68 1.83 1.83 1.85 1.85 2.07 2.07 2.28 2.28 2.47 2.47 2.55 2.55 2.55 2.55 2.59 2.59 2.71 2.71 2.77 2.77 3.13 3.13 3.16 3.16 3.18 3.18 3.38 3.38 3.45 3.45 3.47 3.47 3.68 3.68 3.80 3.80 5.27 5.27 5.40 5.40 5.97 5.97 6.07 6.07 6.10 6.10 6.43 6.43 6.85 6.85 7.11 7.11

Further known sources of error: the phonons' missing dipole–dipole term.
